# A search for the whole electrode reaction for S1: Er3Al4O4F13

Its self-consistent runs, the preliminary ones and those for corrections included. Energies and band edges depend on the cutoff and k-points, and different programs and functionals share no zero
| Program | Functional | Cutoff (eV) | Cell | Å³/atom | k-points | Energy (eV) | Pressure (GPa) | Largest force (eV/Å) |
| --- | --- | --- | --- | --- | --- | --- | --- | --- |
| VASP | r2scan+rvv10 (spin) | 500 | Al2F6 | 10.828 | 13 | −61.48663 |  | 0.0070 |
| VASP | r2scan+rvv10 | 600 | Al2F6 | 10.349 | 10 | −61.48807 | 0.080 | 0.0012 |
| VASP | r2scan+rvv10 | 600 | Al2F6 | 10.349 | 40 | −61.48835 | 0.126 | 0.0000 |
| VASP | r2scan+rvv10 (spin) | 500 | Al4O6 | 8.514 | 13 | −95.09788 |  | 0.0292 |
| VASP | r2scan+rvv10 | 600 | Al4O6 | 8.441 | 10 | −95.10422 | 0.030 | 0.0027 |
| VASP | r2scan+rvv10 | 600 | Al4O6 | 8.441 | 32 | −95.10554 | 0.064 | 0.0028 |
| VASP | r2scan+rvv10 (spin, 4f in the core) | 500 | Er2Al4 | 19.859 | 8 | −97.58051 |  | 0.0000 |
| VASP | r2scan+rvv10 (4f in the core) | 600 | Er2Al4 | 19.542 | 8 | −97.58873 | −0.007 | 0.0000 |
| VASP | r2scan+rvv10 (spin, 4f in the core) | 500 | Er2Al4 | 19.542 | 16 | −97.50918 |  | 0.0000 |
| VASP | r2scan+rvv10 (4f in the core) | 500 | Er2Al4 | 19.542 | 16 | −97.50919 |  | 0.0000 |
| VASP | r2scan+rvv10 (4f in the core) | 600 | Er2Al4 | 19.542 | 20 | −97.49288 | −0.242 | 0.0000 |
| VASP | r2scan+rvv10 (spin) | 500 | Li3Al2 | 16.378 | 13 | −26.30710 |  | 0.3037 |
| VASP | r2scan+rvv10 | 600 | Li3Al2 | 16.043 | 16 | −26.46804 | −0.002 | 0.0063 |
| VASP | r2scan+rvv10 | 600 | Li3Al2 | 16.043 | 72 | −26.45002 | 0.024 | 0.0553 |
| VASP | r2scan+rvv10 (spin) | 500 | Li1F1 | 8.176 | 20 | −13.27824 |  | 0.0000 |
| VASP | r2scan+rvv10 | 600 | Li1F1 | 7.865 | 16 | −13.28396 | 0.098 | 0.0000 |
| VASP | r2scan+rvv10 | 600 | Li1F1 | 7.865 | 56 | −13.28395 | −0.220 | 0.0000 |
| VASP | r2scan+rvv10 (spin, 4f in the core) | 500 | Li4Er4O8 | 12.066 | 12 | −249.40823 |  | 0.0927 |
| VASP | r2scan+rvv10 (4f in the core) | 600 | Li4Er4O8 | 11.869 | 8 | −249.43094 | 0.142 | 0.0050 |
| VASP | r2scan+rvv10 (4f in the core) | 600 | Li4Er4O8 | 11.869 | 30 | −249.43210 | 0.121 | 0.0048 |
